# Optical properties: Na15TaVSbO15, polymorph S4

The nominal charges in Na15TaVSbO15 are Na +1, Ta +5, V +5, Sb +5 and O -2.

Optical properties of Na15TaVSbO15 in polymorph S4
Structure: S29 (Cm), 33 atoms, standing for 100% of the weight at 300 K
That share includes any other orderings that were assigned to it
Method: independent electrons in r²SCAN+rVV10, shifted by 1.13 eV to HSE06's gap
Left out: excitons, local fields (not in the ±; a field response has them), transitions that need a phonon, spin–orbit coupling in the spectrum, bands over 27 eV up


VASP, static dielectric tensor before the shift
     E(ev)        X           Y           Z          XY          YZ          ZX
    0.000000    3.108940    3.083806    3.080388   -0.002638    0.004141   -0.002425

VASP, HSE06's levels at the band edges (eV)
 k-point     1 :       0.0000    0.0000    0.0000
  band No.  band energies     occupation
    117       1.0619      2.00000
    118       1.1194      2.00000
    119       4.4486      0.00000
    120       5.0899      0.00000

Direct transitions in r²SCAN+rVV10, with oscillator strengths f along x, y, z
lowest: 2.195 eV at Γ, (O p 99%) → (Na s 32%, O s 21%, V d 17% and O p 13%), f = 0.0000, 0.0027, 0.0062
lowest with f ≥ 0.05: 2.649 eV at Γ, (O p 95%) → (Na s 32%, O s 21%, V d 17% and O p 13%), f = 0.4197, 0.0001, 0.0000

First and highest prominent peaks of the mean ε₂ below 13 eV
4.84 eV: 1.08, O p → V d 37% and O p → O p 28%
9.00 eV: 3.22, O p → O p 25% and O p → V d 20%
9.72 eV: 3.44, O p → O p 24% and O p → Ta d 16%

Colour of daylight after 10 µm (CIELAB)
after the shift: L* 100, a* 0, b* 0
with no shift: L* 94, a* -8, b* 124

Values (± is the change between k-meshes, and at least the last digit)
Gap in r²SCAN+rVV10 (eV): 2.19
Gap in HSE06 (eV): 3.33 ± 0.01
Least direct gap after the shift (eV): 3.33 ± 0.01
Mean electronic permittivity after the shift: 2.82 ± 0.01
Most that the missing bands could add to it, by the sum rule: 0.59
Mean permittivity with no shift: 3.09
Mean index at 589 nm: 1.719 ± 0.002
Birefringence at 589 nm without local fields: 0.008 ± 0.002
Abbe number: 23 ± 1
Energy at which absorption first reaches 1 per µm (eV): 3.81 ± 0.02
Absorption 0.5 eV above the least direct gap (1/µm): 1.1 ± 0.2
Exciton's radius in the hydrogen model (Å): 2.9 (under the model's least radius, 8; binding: no value)
Ideal solar efficiency of a 500 nm film (%): 0.4 ± 0.1
Solar limit of a perfect absorber with the same gap (%): 2.1 ± 0.1



Wall time and hardware
Rough PBE steps, only to start the orbitals (for the spectrum), in VASP at 600 eV, 33 atoms of S29 (Cm), 19 k-points, 150 bands: 96 s on 60 CPU cores (Intel(R) Xeon(R) Processor)
r²SCAN+rVV10, self-consistent (for the spectrum), in VASP at 600 eV, 33 atoms of S29 (Cm), 19 k-points, 150 bands: 188 s on 60 CPU cores (Intel(R) Xeon(R) Processor)
r²SCAN+rVV10, dielectric function at the held density (for the spectrum), in VASP at 600 eV, 33 atoms of S29 (Cm), 14 k-points, 260 bands: 134 s on 60 CPU cores (Intel(R) Xeon(R) Processor)
r²SCAN+rVV10, dielectric function at the held density (for the spectrum), in VASP at 600 eV, 33 atoms of S29 (Cm), 36 k-points, 270 bands: 735 s on 60 CPU cores (Intel(R) Xeon(R) Processor)
r²SCAN+rVV10, dipoles at single k-points at the held density (for the spectrum), in VASP at 600 eV, 33 atoms of S29 (Cm), 1 k-point, 180 bands: 66 s on 60 CPU cores (Intel(R) Xeon(R) Processor)
Rough PBE steps, only to start the orbitals (for HSE06's gap), in VASP at 500 eV, 33 atoms of S29 (Cm), 8 k-points, 150 bands: 32 s on 60 CPU cores (Intel(R) Xeon(R) Processor)
r²SCAN, self-consistent (for HSE06's gap), in VASP at 500 eV, 33 atoms of S29 (Cm), 8 k-points, 150 bands: 46 s on 60 CPU cores (Intel(R) Xeon(R) Processor)
r²SCAN, continued with the band edges' points (for HSE06's gap), in VASP at 500 eV, 33 atoms of S29 (Cm), 8 k-points, 150 bands: 42 s on 60 CPU cores (Intel(R) Xeon(R) Processor)
HSE06, self-consistent from converged r²SCAN orbitals (for HSE06's gap), in VASP at 500 eV, 33 atoms of S29 (Cm), 8 k-points, 135 bands: 669 s on 60 CPU cores (Intel(R) Xeon(R) Processor)
Rough PBE steps, only to start the orbitals (for the error bar of HSE06's gap), in VASP at 500 eV, 33 atoms of S29 (Cm), 8 k-points, 150 bands: 49 s on 60 CPU cores (AMD EPYC)
r²SCAN, self-consistent (for the error bar of HSE06's gap), in VASP at 500 eV, 33 atoms of S29 (Cm), 8 k-points, 150 bands: 70 s on 60 CPU cores (AMD EPYC)
r²SCAN, continued with the band edges' points (for the error bar of HSE06's gap), in VASP at 500 eV, 33 atoms of S29 (Cm), 8 k-points, 150 bands: 60 s on 60 CPU cores (AMD EPYC)
HSE06, self-consistent from converged r²SCAN orbitals (for the error bar of HSE06's gap), in VASP at 500 eV, 33 atoms of S29 (Cm), 8 k-points, 135 bands: 692 s on 60 CPU cores (AMD EPYC)

Further known sources of error: the limited number of empty bands.
